# The study of a defect for F1-1: LiScAlPbBr9

Its self-consistent runs, the preliminary ones and those for corrections included. Energies and band edges depend on the cutoff and k-points, and different programs and functionals share no zero. A gap that is reported also takes in k-points off these meshes
| Program | Functional | Cutoff (eV) | Cell | Å³/atom | k-points | Energy (eV) | Band edges on its mesh (eV) | Pressure (GPa) | Largest force (eV/Å) |
| --- | --- | --- | --- | --- | --- | --- | --- | --- | --- |
| Our DFT code | r2scan+rvv10 | 500 | Li2Pb2Sc2Al2Br18 | 31.012 | 10 | −79890.57654 | 1.8061 5.2573 | −0.035 | 0.0344 |
| Our DFT code | r2scan+rvv10 | 500 | Li2Pb2Sc2Al2Br18 | 30.860 | 10 | −79890.57810 | 1.8592 5.3053 | −0.002 | 0.0020 |
| Our DFT code | r2scan+rvv10 | 500 | Li2Pb2Sc2Al2Br18 | 30.860 | 26 | −79890.57826 | 1.8592 5.3037 | −0.002 | 0.0020 |
| Our DFT code | r2scan (the frozen core as stored) | 500 | Li2Pb2Sc2Al2Br18 | 30.860 | 10 | −79924.86847 | 1.8629 5.3168 | 0.618 | 0.0582 |
| Our DFT code | r2scan (the frozen core as stored) | 500 | Li2Pb2Sc2Al2Br18 | 30.860 | 26 | −79924.86862 | 1.8629 5.3153 | 0.617 | 0.0582 |
| Our DFT code | r2scan (the frozen core as stored) | 500 | Li2Pb2Sc2Al2Br18 | 30.860 | 26 | −79924.86862 | 1.8629 5.3153 |  |  |
| Our DFT code | hse06 (the frozen core as stored) | 500 | Li2Pb2Sc2Al2Br18 | 30.860 | 5 | −79745.01126 | 1.5115 5.8454 |  |  |
| Our DFT code | r2scan (the frozen core as stored) | 500 | Li2Pb2Sc2Al2Br18 | 30.860 | 18 | −79924.86862 | 1.8629 5.3153 | 0.617 | 0.0582 |
| VASP | r2scan | 420 | Li2Pb2Sc2Al2Br18 | 30.860 | 18 | −431.59705 |  | 0.621 | 0.0666 |
| VASP | r2scan+rvv10 | 420 | Li2Pb2Sc2Al2Br18 | 30.860 | 18 | −426.12451 |  | 0.050 | 0.0387 |
| Our DFT code | r2scan | 500 | Li2Pb2Sc2Al2Br18 | 30.860 | 10 | −79924.88531 | 1.8691 5.3225 | 0.655 | 0.0392 |
| Our DFT code | r2scan | 500 | Li2Pb2Sc2Al2Br18 | 30.860 | 26 | −79924.88545 | 1.8691 5.3209 | 0.655 | 0.0392 |
| Our DFT code | r2scan | 500 | Li2Pb2Sc2Al2Br18 | 30.860 | 10 | −79924.88531 | 1.8691 5.3225 |  |  |
| Our DFT code | r2scan | 500 | Li2Pb2Sc2Al2Br18 | 30.860 | 10 | −79924.88531 | 1.8690 5.3225 |  |  |
| VASP | r2scan+rvv10 | 420 | Al1 | 15.904 | 120 | −6.67245 |  | −0.493 | 0.0000 |
| VASP | r2scan+rvv10 | 420 | Li1 | 21.007 | 104 | −2.31585 |  | 0.018 | 0.0000 |
| VASP | r2scan+rvv10 (spin) | 420 | O2 | 764.940 | 1 | −11.34130 |  | −0.025 | 1.5171 |
| VASP | r2scan+rvv10 | 420 | Pb1 | 31.126 | 72 | −55.89972 |  | −0.529 | 0.0000 |
| VASP | r2scan+rvv10 | 420 | Sc2 | 24.910 | 100 | −22.16573 |  | −0.391 | 0.0000 |
| Our DFT code | r2scan+rvv10 (spin) | 500 | Pb4Br8 | 31.817 | 12 | −70014.82346 | 3.8027 7.3339 | −0.865 | 0.0387 |
| Our DFT code | r2scan+rvv10 | 500 | Pb4Br8 | 30.206 | 8 | −70014.89851 | 4.3663 8.0455 | −0.005 | 0.0147 |
| Our DFT code | r2scan+rvv10 | 500 | Pb4Br8 | 30.193 | 10 | −70014.89970 | 4.4224 8.0349 | −0.010 | 0.0086 |
| Our DFT code | r2scan+rvv10 | 500 | Pb4Br8 | 30.193 | 28 | −70014.90051 | 4.4224 7.9940 | −0.012 | 0.0078 |
| Our DFT code | r2scan+rvv10 (spin) | 500 | Sc2Br6 | 32.650 | 10 | −21044.22609 | 1.4152 4.9077 | −0.592 | 0.0407 |
| Our DFT code | r2scan+rvv10 | 500 | Sc2Br6 | 29.978 | 5 | −21044.29724 | 2.3881 5.7184 | 0.000 | 0.0054 |
| Our DFT code | r2scan+rvv10 | 500 | Sc2Br6 | 29.978 | 6 | −21044.29670 | 2.3882 5.7016 | 0.002 | 0.0055 |
| Our DFT code | r2scan+rvv10 | 500 | Sc2Br6 | 29.978 | 35 | −21044.29741 | 2.3880 5.6853 | −0.000 | 0.0055 |
| Our DFT code | r2scan+rvv10 (spin) | 500 | Li4Al4Br16 | 30.062 | 8 | −47678.27761 | 0.2637 5.3484 | −0.555 | 0.0508 |
| Our DFT code | r2scan+rvv10 | 500 | Li4Al4Br16 | 27.948 | 5 | −47678.41428 | 0.9146 5.9930 | 0.011 | 0.0134 |
| Our DFT code | r2scan+rvv10 | 500 | Li4Al4Br16 | 27.948 | 22 | −47678.41534 | 0.9284 5.9929 | 0.011 | 0.0137 |
| Our DFT code | r2scan+rvv10 (spin) | 500 | Al4O6 | 8.514 | 17 | −5587.46639 | 7.3144 14.3758 | −1.721 | 0.0148 |
| Our DFT code | r2scan+rvv10 | 500 | Al4O6 | 8.457 | 13 | −5587.46936 | 7.4024 14.5486 | 0.008 | 0.0036 |
| Our DFT code | r2scan+rvv10 | 500 | Al4O6 | 8.457 | 55 | −5587.46947 | 7.4024 14.5486 | 0.010 | 0.0036 |
| Our DFT code | r2scan+rvv10 (spin) | 500 | Li1Br1 | 20.878 | 16 | −2999.99303 | 1.6387 7.3732 | −1.016 | 0.0000 |
| Our DFT code | r2scan+rvv10 | 500 | Li1Br1 | 20.094 | 10 | −2999.99667 | 1.9809 7.9053 | 0.062 | 0.0000 |
| Our DFT code | r2scan+rvv10 | 500 | Li1Br1 | 20.094 | 45 | −2999.99826 | 1.9823 7.9046 | 0.034 | 0.0000 |

Its other runs
| Program | Run | Functional | Cutoff or basis | Atoms | k-mesh | Charge | Energy (eV) | Levels round the gap (eV) |
| --- | --- | --- | --- | --- | --- | --- | --- | --- |
| VASP | supercell | pbesol | 300 eV | 52 | one point |  | −201.76757 | −0.253 −0.162 2.951 2.995 |
| VASP | supercell | pbesol | 300 eV | 52 | one point | -1 | −204.36014 | −0.166 −0.017 2.858 2.918 |
| VASP | supercell | pbesol | 300 eV | 52 | one point | -1 | −204.24388 | 0.609 0.777 2.787 2.818 |
| VASP | supercell | pbesol | 300 eV | 52 | one point | -1 | −205.33373 | −0.160 −0.110 2.955 2.995 |
| VASP | supercell | pbesol | 300 eV | 52 | one point | +1 | −204.99364 | −0.348 −0.250 −0.121 2.835 |
| VASP | supercell | pbesol | 300 eV | 52 | one point | +1 | −204.99034 | −0.380 −0.305 1.508 2.884 |
| VASP | supercell | pbesol | 300 eV | 52 | one point | +1 | −204.50196 | −0.367 −0.215 2.184 2.823 |
| VASP | supercell | pbesol | 300 eV | 52 | one point | +1 | −204.92736 | −0.354 −0.247 2.813 2.824; −0.411 −0.306 −0.261 −0.096 |
| VASP | supercell | pbesol | 300 eV | 52 | one point | -1 | −205.33288 | −0.177 −0.136 2.955 3.001 |
| VASP | supercell | pbesol | 300 eV | 52 | one point |  | −205.18184 | −0.298 −0.251 2.888 2.915; −0.311 −0.238 −0.171 2.896 |
| VASP | supercell | pbesol | 300 eV | 52 | one point |  | −204.69229 | −0.329 −0.257 2.912 2.961; −0.315 −0.249 0.223 2.913 |
| VASP | supercell | pbesol | 300 eV | 52 | one point |  | −205.18267 | −0.297 −0.245 2.882 2.910; −0.311 −0.236 −0.164 2.890 |
| VASP | supercell | r2scan+rvv10 | 420 eV | 52 | one point |  | −852.28334 | −0.356 −0.273 3.239 3.271 |
| VASP | supercell | r2scan+rvv10 | 420 eV | 52 | one point | -1 | −844.96169 | −0.285 −0.242 3.233 3.267 |
| VASP | supercell | r2scan+rvv10 | 420 eV | 52 | one point | +1 | −844.45690 | −0.501 −0.407 1.680 3.157 |
| VASP | supercell | r2scan+rvv10 | 420 eV | 52 | one point |  | −844.71146 | −0.431 −0.383 3.135 3.151; −0.439 −0.327 −0.261 3.141 |
| VASP | supercell distorted for a carrier | pbesol | 300 eV | 52 | one point | -1 | −204.08567 | 0.213 1.170 2.913 2.941 |
| VASP | supercell distorted for a carrier | r2scan+rvv10 | 420 eV | 52 | one point | -1 | −843.73456 | 0.105 1.035 3.178 3.205 |
| VASP | supercell | pbesol | 300 eV | 52 | one point | -1 | −205.33229 | −0.165 −0.125 2.951 2.991 |
| VASP | supercell | pbesol | 300 eV | 52 | one point |  | −201.76684 | −0.243 −0.153 2.958 3.004 |
